# The linear electro-optic effect: KRb4Mg9Au4H27, polymorph F1

The nominal charges in KRb4Mg9Au4H27 are K +1, Rb +1, Mg +2, Au +1 and H -1.

## Ordering F1-1 (P1)

It stands for 59% of the polymorph at 300 K. Its modes are its own, so what follows isn't averaged with other orderings.

The modes are from r²SCAN+rVV10, and the response to a field from r²SCAN, in our DFT code.

A field changes the inverse of ε∞ by r times the field, which is the linear electro-optic effect. In a field too fast for the crystal to change its shape, r has two parts. The electrons' is −4d/n⁴ along a principal axis, from the second-harmonic tensor d that was calculated with the piezoelectricity. In pm/V, with the light's pairs xx, yy, zz, yz, xz and xy as rows and the field along x, y and z as columns, it is:

```
 0.486   0.496   0.236
-0.172   0.856   0.029
-0.055   0.355  -0.255
-0.189   0.031   0.339
 0.251  -0.187  -0.048
 0.510  -0.166  -0.176
```

The ions' part comes from modes that both carry a dipole p and have a Raman tensor R. A field E moves the mode by p·E/ω², which changes ε∞ by 4πR/V times that. The dipoles and tensors are those calculated for the infrared and Raman spectra. Each mode gives the following to r₄₃, the largest entry of the whole, and to its own largest entry, in pm/V:

| cm⁻¹ | Symmetry | Size of p (e/√amu) | Size of R (Å²/√amu) | To r₄₃ | Its largest |
| --- | --- | --- | --- | --- | --- |
| 29.7 | A | 0.0981 | 0.296 | 0.2796 | 0.4176 |
| 32.1 | A | 0.0940 | 0.316 | -0.0055 | 0.6421 |
| 33.8 | A | 0.0680 | 0.723 | 0.3789 | 1.3812 |
| 39.4 | A | 0.0116 | 0.392 | -0.0069 | 0.0547 |
| 40.4 | A | 0.0647 | 0.581 | 0.1457 | 0.5109 |
| 43.0 | A | 0.0612 | 0.183 | 0.0104 | 0.1244 |
| 45.3 | A | 0.0940 | 0.412 | 0.0826 | 0.6260 |
| 46.4 | A | 0.1459 | 0.248 | 0.3041 | 0.3041 |
| 50.3 | A | 0.0828 | 0.315 | -0.0654 | 0.1970 |
| 52.1 | A | 0.0678 | 0.319 | -0.0015 | 0.2455 |
| 54.1 | A | 0.0388 | 0.537 | 0.0016 | 0.2380 |
| 56.4 | A | 0.0754 | 0.315 | 0.0150 | 0.2292 |
| 57.6 | A | 0.1161 | 0.248 | 0.1402 | 0.1639 |
| 59.2 | A | 0.0404 | 0.369 | -0.0303 | 0.0746 |
| 65.5 | A | 0.0493 | 0.310 | -0.0630 | 0.0860 |
| 66.4 | A | 0.0541 | 0.296 | 0.0054 | 0.0763 |
| 68.4 | A | 0.0462 | 0.457 | -0.0610 | 0.0750 |
| 72.6 | A | 0.1134 | 0.209 | -0.0204 | 0.1083 |
| 73.8 | A | 0.2102 | 0.284 | -0.0048 | 0.2283 |
| 82.8 | A | 0.1345 | 0.256 | 0.0059 | 0.1006 |
| 90.4 | A | 0.1196 | 0.384 | -0.0103 | 0.1184 |
| 92.1 | A | 0.0755 | 0.240 | 0.0054 | 0.0490 |
| 96.4 | A | 0.1722 | 0.259 | 0.0273 | 0.1679 |
| 107.5 | A | 0.1001 | 0.380 | -0.0010 | 0.0628 |
| 114.4 | A | 0.0869 | 0.402 | 0.0271 | 0.0610 |
| 117.2 | A | 0.2495 | 0.282 | 0.0147 | 0.1001 |
| 140.2 | A | 0.1795 | 0.747 | -0.0461 | 0.1279 |
| 141.5 | A | 0.1035 | 0.727 | -0.0281 | 0.0604 |
| 144.2 | A | 0.0920 | 0.563 | 0.0150 | 0.0431 |
| 153.1 | A | 0.1220 | 0.599 | -0.0005 | 0.0746 |
| 161.2 | A | 0.2733 | 0.423 | -0.0646 | 0.0710 |
| 162.9 | A | 0.1179 | 0.423 | 0.0018 | 0.0404 |
| 165.0 | A | 0.0825 | 1.008 | -0.0204 | 0.0795 |
| 168.6 | A | 0.1635 | 0.501 | 0.0503 | 0.0503 |
| 169.9 | A | 0.0688 | 0.561 | -0.0091 | 0.0274 |
| 181.0 | A | 0.0408 | 0.696 | 0.0075 | 0.0186 |
| 183.3 | A | 0.0806 | 0.297 | 0.0002 | 0.0224 |
| 188.6 | A | 0.0472 | 0.452 | -0.0043 | 0.0138 |
| 195.7 | A | 0.0096 | 0.576 | 0.0005 | 0.0026 |
| 198.6 | A | 0.1539 | 0.716 | -0.0042 | 0.0698 |
| 209.8 | A | 0.2028 | 0.667 | -0.0189 | 0.0856 |
| 242.8 | A | 0.5088 | 0.478 | 0.0641 | 0.1322 |
| 251.4 | A | 0.0379 | 0.271 | 0.0022 | 0.0028 |
| 255.0 | A | 0.0888 | 0.177 | 0.0006 | 0.0061 |
| 287.2 | A | 0.0387 | 1.928 | -0.0106 | 0.0181 |
| 314.1 | A | 0.2812 | 1.449 | 0.0000 | 0.1469 |
| 322.9 | A | 0.0661 | 1.174 | -0.0003 | 0.0174 |
| 327.6 | A | 0.0992 | 1.232 | -0.0007 | 0.0329 |
| 338.3 | A | 0.0482 | 0.545 | 0.0002 | 0.0037 |
| 341.2 | A | 0.0961 | 0.454 | 0.0036 | 0.0059 |
| 352.9 | A | 0.0397 | 0.595 | 0.0002 | 0.0044 |
| 353.4 | A | 0.0847 | 0.277 | -0.0008 | 0.0039 |
| 358.2 | A | 0.1402 | 1.647 | -0.0002 | 0.0381 |
| 376.8 | A | 0.2697 | 3.258 | 0.0259 | 0.1873 |
| 381.8 | A | 0.1467 | 1.488 | -0.0054 | 0.0295 |
| 432.5 | A | 0.4234 | 4.178 | -0.0554 | 0.1488 |
| 469.9 | A | 0.8088 | 2.822 | -0.0042 | 0.3271 |
| 493.4 | A | 1.1703 | 2.829 | 0.3525 | 0.3525 |
| 495.1 | A | 0.7331 | 0.632 | 0.0194 | 0.0465 |
| 510.3 | A | 0.2517 | 3.388 | -0.0645 | 0.0645 |
| 526.7 | A | 0.5665 | 1.729 | 0.0557 | 0.1289 |
| 534.7 | A | 0.7185 | 2.550 | 0.0331 | 0.2163 |
| 547.8 | A | 0.4430 | 2.838 | -0.0874 | 0.0966 |
| 552.7 | A | 0.1448 | 1.162 | 0.0008 | 0.0184 |
| 565.4 | A | 0.2852 | 1.908 | -0.0111 | 0.0328 |
| 574.7 | A | 0.6043 | 1.460 | 0.0150 | 0.1030 |
| 588.1 | A | 0.9779 | 2.168 | -0.0224 | 0.2382 |
| 602.9 | A | 0.5711 | 6.566 | 0.1095 | 0.2351 |
| 637.5 | A | 0.5565 | 2.367 | 0.0043 | 0.0662 |
| 663.3 | A | 1.0227 | 2.332 | 0.0201 | 0.0810 |
| 679.5 | A | 0.4945 | 2.725 | -0.0365 | 0.0523 |
| 685.2 | A | 1.9412 | 1.377 | 0.0248 | 0.1295 |
| 744.0 | A | 1.7310 | 4.015 | 0.0585 | 0.1947 |
| 755.9 | A | 0.6446 | 6.189 | 0.0292 | 0.1410 |
| 775.5 | A | 2.0835 | 0.823 | -0.0009 | 0.0517 |
| 787.6 | A | 1.1589 | 0.973 | -0.0008 | 0.0427 |
| 796.5 | A | 0.2104 | 2.620 | 0.0005 | 0.0284 |
| 799.9 | A | 0.4136 | 1.622 | -0.0013 | 0.0266 |
| 815.2 | A | 0.4709 | 1.842 | -0.0037 | 0.0362 |
| 821.0 | A | 1.1126 | 0.993 | 0.0004 | 0.0305 |
| 825.3 | A | 0.8367 | 0.955 | -0.0010 | 0.0256 |
| 851.4 | A | 0.9752 | 2.042 | 0.0033 | 0.0694 |
| 871.5 | A | 2.0465 | 0.754 | -0.0447 | 0.0447 |
| 897.2 | A | 1.3332 | 1.640 | -0.0094 | 0.0727 |
| 900.5 | A | 1.2993 | 2.129 | 0.0182 | 0.0700 |
| 911.7 | A | 0.3893 | 1.620 | 0.0101 | 0.0199 |
| 915.9 | A | 1.4108 | 1.087 | 0.0005 | 0.0464 |
| 931.1 | A | 0.3527 | 0.874 | -0.0040 | 0.0049 |
| 932.4 | A | 0.7466 | 1.675 | -0.0028 | 0.0265 |
| 938.0 | A | 0.5826 | 2.842 | -0.0087 | 0.0565 |
| 949.7 | A | 1.1900 | 1.923 | 0.0011 | 0.0609 |
| 967.3 | A | 0.5057 | 2.258 | 0.0021 | 0.0272 |
| 975.5 | A | 1.0464 | 1.994 | 0.0023 | 0.0364 |
| 982.4 | A | 0.9501 | 1.875 | 0.0095 | 0.0476 |
| 988.3 | A | 0.5903 | 3.239 | -0.0001 | 0.0450 |
| 1010.3 | A | 2.5274 | 2.098 | 0.0052 | 0.1447 |
| 1022.3 | A | 1.0230 | 0.872 | 0.0004 | 0.0196 |
| 1059.1 | A | 1.4058 | 0.597 | 0.0004 | 0.0138 |
| 1061.1 | A | 0.9840 | 0.911 | 0.0001 | 0.0172 |
| 1084.2 | A | 0.5891 | 2.445 | 0.0003 | 0.0308 |
| 1094.3 | A | 0.5715 | 2.132 | -0.0009 | 0.0390 |
| 1096.6 | A | 0.3619 | 1.296 | 0.0004 | 0.0131 |
| 1106.8 | A | 0.8598 | 0.543 | -0.0064 | 0.0064 |
| 1111.9 | A | 0.3186 | 1.960 | -0.0012 | 0.0177 |
| 1113.5 | A | 0.3320 | 1.729 | -0.0021 | 0.0130 |
| 1117.7 | A | 0.2929 | 1.665 | -0.0047 | 0.0070 |
| 1119.4 | A | 0.4820 | 1.069 | -0.0014 | 0.0075 |
| 1137.4 | A | 0.3179 | 1.502 | -0.0064 | 0.0064 |
| 1154.1 | A | 0.8736 | 1.388 | -0.0064 | 0.0263 |
| 1165.3 | A | 0.8667 | 1.266 | 0.0038 | 0.0206 |
| 1186.3 | A | 0.1800 | 4.167 | -0.0003 | 0.0097 |
| 1199.8 | A | 0.1188 | 7.097 | -0.0017 | 0.0149 |
| 1201.5 | A | 0.1218 | 1.063 | 0.0004 | 0.0019 |
| 1207.9 | A | 0.5820 | 3.446 | 0.0069 | 0.0266 |
| 1218.8 | A | 0.2364 | 4.223 | -0.0001 | 0.0152 |
| 1250.7 | A | 0.1512 | 1.256 | -0.0002 | 0.0031 |
| 1263.0 | A | 0.1298 | 1.471 | 0.0008 | 0.0028 |
| 1282.8 | A | 0.5776 | 0.681 | -0.0005 | 0.0083 |
| 1302.8 | A | 0.2588 | 1.453 | -0.0028 | 0.0043 |
| 1329.8 | A | 0.3057 | 0.671 | 0.0000 | 0.0022 |
| 1360.1 | A | 1.1153 | 3.018 | 0.0013 | 0.0526 |
| 1375.3 | A | 0.1431 | 1.696 | -0.0004 | 0.0028 |
| 1399.8 | A | 0.6085 | 6.128 | 0.0063 | 0.0514 |
| 1428.7 | A | 0.0710 | 3.138 | -0.0002 | 0.0030 |
| 1644.8 | A | 1.2190 | 8.015 | 0.0000 | 0.1323 |
| 1798.1 | A | 0.9305 | 1.001 | 0.0012 | 0.0050 |
| 1805.7 | A | 1.3630 | 1.479 | -0.0049 | 0.0131 |
| 1817.2 | A | 0.9359 | 2.519 | 0.0107 | 0.0177 |
| 1907.1 | A | 0.2454 | 22.443 | 0.0001 | 0.0601 |
| 2089.1 | A | 0.0991 | 8.449 | 0.0029 | 0.0036 |
| 2091.3 | A | 0.0793 | 11.689 | 0.0006 | 0.0052 |
| 2102.4 | A | 0.0762 | 12.127 | 0.0012 | 0.0043 |

Together with the electrons' part, the tensor at zero strain is:

```
 0.701   0.268   1.149
-0.967   1.081  -0.827
-1.064   0.777  -1.737
-0.018  -0.602   1.885
-0.152  -0.234  -0.448
 0.481  -0.094  -0.171
```

So r₄₃ is 0.339 from the electrons plus 1.546 from the ions, or 1.885 pm/V. The estimate for d gives an error under 0.001, an error of 0.0862 Å² in each atom's Raman slopes 0.098, the tests of the frequencies 0.006 and the error of ε∞ 0.006, which is 0.099 in quadrature. A slow field also strains the crystal, which adds a part that isn't included. The light's frequency is taken as zero.

The error bars are numerical, and rounded up. They leave out the functional's own error, which is usually the larger, and all effects of temperature.

## Ordering F1-2 (P1)

It stands for 33% of the polymorph at 300 K. Its modes are its own, so what follows isn't averaged with other orderings.

The modes are from r²SCAN+rVV10, and the response to a field from r²SCAN, in our DFT code.

A field changes the inverse of ε∞ by r times the field, which is the linear electro-optic effect. In a field too fast for the crystal to change its shape, r has two parts. The electrons' is −4d/n⁴ along a principal axis, from the second-harmonic tensor d that was calculated with the piezoelectricity. In pm/V, with the light's pairs xx, yy, zz, yz, xz and xy as rows and the field along x, y and z as columns, it is:

```
-0.659   0.541  -0.251
 0.206   0.746   0.104
 0.109   0.424   0.180
-0.232   0.107   0.405
-0.271  -0.228   0.097
 0.566   0.198  -0.216
```

The ions' part comes from modes that both carry a dipole p and have a Raman tensor R. A field E moves the mode by p·E/ω², which changes ε∞ by 4πR/V times that. The dipoles and tensors are those calculated for the infrared and Raman spectra. Each mode gives the following to r₄₃, the largest entry of the whole, and to its own largest entry, in pm/V:

| cm⁻¹ | Symmetry | Size of p (e/√amu) | Size of R (Å²/√amu) | To r₄₃ | Its largest |
| --- | --- | --- | --- | --- | --- |
| 30.4 | A | 0.0956 | 0.387 | 0.4412 | 0.4599 |
| 33.0 | A | 0.0630 | 0.754 | 0.3540 | 1.4253 |
| 34.3 | A | 0.0859 | 0.356 | 0.0247 | 0.6090 |
| 39.3 | A | 0.0284 | 0.540 | 0.0093 | 0.2715 |
| 41.2 | A | 0.0621 | 0.584 | 0.1167 | 0.4104 |
| 43.0 | A | 0.0645 | 0.155 | -0.0034 | 0.1393 |
| 46.6 | A | 0.1102 | 0.521 | 0.4693 | 0.7590 |
| 47.5 | A | 0.1462 | 0.272 | 0.0751 | 0.4295 |
| 51.3 | A | 0.0933 | 0.243 | -0.0831 | 0.1336 |
| 53.3 | A | 0.0647 | 0.257 | -0.0003 | 0.1092 |
| 54.3 | A | 0.0550 | 0.723 | -0.0052 | 0.4028 |
| 55.5 | A | 0.0545 | 0.399 | 0.0074 | 0.1740 |
| 56.2 | A | 0.0809 | 0.203 | 0.0757 | 0.0757 |
| 58.9 | A | 0.0548 | 0.370 | -0.1165 | 0.1165 |
| 61.7 | A | 0.0926 | 0.312 | 0.0859 | 0.1203 |
| 66.6 | A | 0.0582 | 0.418 | -0.0913 | 0.1426 |
| 68.8 | A | 0.1263 | 0.341 | -0.0311 | 0.2843 |
| 71.7 | A | 0.2224 | 0.238 | -0.0056 | 0.2350 |
| 77.7 | A | 0.0894 | 0.300 | 0.0643 | 0.1566 |
| 82.5 | A | 0.1263 | 0.311 | -0.0075 | 0.1097 |
| 85.4 | A | 0.0394 | 0.299 | -0.0041 | 0.0391 |
| 91.0 | A | 0.1560 | 0.289 | 0.0092 | 0.1503 |
| 93.5 | A | 0.0937 | 0.463 | -0.0096 | 0.0929 |
| 100.5 | A | 0.1081 | 0.241 | 0.0167 | 0.0656 |
| 112.4 | A | 0.1439 | 0.301 | -0.0057 | 0.0734 |
| 126.3 | A | 0.1925 | 0.559 | 0.0722 | 0.1750 |
| 139.8 | A | 0.1926 | 0.892 | -0.0785 | 0.2449 |
| 141.2 | A | 0.1273 | 0.655 | 0.0039 | 0.1412 |
| 146.5 | A | 0.1962 | 0.403 | 0.0040 | 0.0660 |
| 153.0 | A | 0.1520 | 0.710 | -0.0080 | 0.1078 |
| 161.3 | A | 0.1912 | 0.459 | -0.0014 | 0.0755 |
| 162.4 | A | 0.0896 | 0.503 | -0.0036 | 0.0438 |
| 164.1 | A | 0.1227 | 1.095 | -0.0462 | 0.1338 |
| 166.0 | A | 0.1448 | 0.365 | 0.0255 | 0.0345 |
| 169.3 | A | 0.0225 | 0.580 | -0.0002 | 0.0107 |
| 180.7 | A | 0.0515 | 0.595 | -0.0112 | 0.0216 |
| 183.3 | A | 0.0940 | 0.309 | 0.0014 | 0.0278 |
| 187.0 | A | 0.0164 | 0.528 | 0.0027 | 0.0046 |
| 194.9 | A | 0.0125 | 0.621 | -0.0013 | 0.0033 |
| 197.6 | A | 0.1578 | 0.676 | -0.0029 | 0.0861 |
| 208.0 | A | 0.2062 | 0.621 | -0.0202 | 0.0869 |
| 243.5 | A | 0.5192 | 0.480 | 0.0932 | 0.0932 |
| 251.8 | A | 0.0449 | 0.253 | -0.0026 | 0.0044 |
| 255.0 | A | 0.0871 | 0.204 | -0.0027 | 0.0063 |
| 287.0 | A | 0.0408 | 2.084 | -0.0063 | 0.0247 |
| 315.3 | A | 0.1864 | 1.586 | 0.0001 | 0.0704 |
| 324.4 | A | 0.1398 | 1.032 | -0.0003 | 0.0387 |
| 335.3 | A | 0.2025 | 1.602 | -0.0027 | 0.0907 |
| 337.5 | A | 0.0390 | 0.611 | 0.0004 | 0.0029 |
| 341.2 | A | 0.1365 | 0.391 | 0.0037 | 0.0065 |
| 344.9 | A | 0.0304 | 1.470 | -0.0006 | 0.0070 |
| 352.6 | A | 0.0415 | 0.609 | 0.0006 | 0.0046 |
| 353.3 | A | 0.0652 | 0.287 | -0.0002 | 0.0039 |
| 367.2 | A | 0.2511 | 2.941 | 0.0091 | 0.1653 |
| 386.4 | A | 0.1611 | 1.550 | -0.0012 | 0.0299 |
| 425.6 | A | 0.3680 | 3.922 | -0.0055 | 0.1712 |
| 467.7 | A | 0.7507 | 3.262 | -0.0491 | 0.3479 |
| 490.1 | A | 1.4387 | 3.500 | 0.4958 | 0.5101 |
| 494.6 | A | 0.4546 | 1.635 | -0.0311 | 0.0848 |
| 514.2 | A | 0.4585 | 3.407 | -0.1267 | 0.1470 |
| 529.1 | A | 0.6494 | 3.425 | 0.0936 | 0.2741 |
| 546.0 | A | 0.3622 | 1.438 | 0.0008 | 0.0440 |
| 556.3 | A | 0.3282 | 1.908 | -0.0314 | 0.0463 |
| 562.3 | A | 0.2715 | 2.157 | -0.0004 | 0.0537 |
| 569.4 | A | 0.4060 | 3.318 | -0.0015 | 0.1161 |
| 575.7 | A | 0.6870 | 2.296 | -0.0382 | 0.1216 |
| 596.7 | A | 1.1068 | 2.380 | 0.1203 | 0.1327 |
| 599.6 | A | 0.1852 | 4.826 | -0.0104 | 0.0805 |
| 641.4 | A | 0.5557 | 2.351 | -0.0012 | 0.0563 |
| 671.8 | A | 1.2455 | 2.849 | 0.0021 | 0.1088 |
| 679.0 | A | 0.2727 | 1.885 | -0.0129 | 0.0238 |
| 690.2 | A | 1.8749 | 1.359 | 0.0641 | 0.1095 |
| 750.4 | A | 1.7725 | 4.041 | 0.1057 | 0.2511 |
| 771.5 | A | 0.2961 | 6.322 | 0.0028 | 0.0731 |
| 775.6 | A | 2.2088 | 1.445 | -0.0019 | 0.1662 |
| 786.6 | A | 0.8909 | 1.071 | -0.0009 | 0.0391 |
| 804.5 | A | 0.2594 | 4.065 | -0.0087 | 0.0408 |
| 807.9 | A | 0.6544 | 0.826 | 0.0005 | 0.0210 |
| 814.9 | A | 0.6503 | 3.132 | -0.0034 | 0.0638 |
| 823.0 | A | 0.3052 | 1.726 | -0.0048 | 0.0189 |
| 829.7 | A | 1.2371 | 0.858 | -0.0004 | 0.0420 |
| 848.1 | A | 1.0277 | 1.882 | 0.0023 | 0.0660 |
| 872.0 | A | 2.0115 | 0.801 | -0.0380 | 0.0452 |
| 890.9 | A | 1.0145 | 1.704 | 0.0069 | 0.0467 |
| 899.5 | A | 1.6752 | 1.358 | 0.0098 | 0.0956 |
| 901.9 | A | 0.3223 | 1.231 | -0.0060 | 0.0144 |
| 920.5 | A | 1.2618 | 1.601 | 0.0039 | 0.0500 |
| 924.2 | A | 0.6305 | 1.490 | -0.0024 | 0.0190 |
| 931.6 | A | 0.7552 | 3.920 | -0.0160 | 0.1016 |
| 941.6 | A | 0.9604 | 1.546 | -0.0034 | 0.0304 |
| 951.9 | A | 0.2875 | 2.249 | -0.0013 | 0.0187 |
| 964.2 | A | 1.0703 | 1.467 | 0.0036 | 0.0285 |
| 970.5 | A | 1.2475 | 3.100 | -0.0003 | 0.0736 |
| 978.9 | A | 0.6763 | 2.561 | 0.0200 | 0.0460 |
| 988.6 | A | 0.3339 | 2.850 | 0.0008 | 0.0244 |
| 1006.6 | A | 2.6562 | 2.135 | 0.0042 | 0.1487 |
| 1019.5 | A | 1.0589 | 0.886 | 0.0000 | 0.0201 |
| 1052.3 | A | 0.9909 | 1.016 | 0.0010 | 0.0175 |
| 1060.6 | A | 1.0959 | 0.865 | 0.0000 | 0.0181 |
| 1083.6 | A | 0.6658 | 2.365 | 0.0004 | 0.0351 |
| 1093.2 | A | 0.4922 | 2.096 | -0.0004 | 0.0264 |
| 1096.8 | A | 0.3243 | 0.761 | -0.0009 | 0.0054 |
| 1103.4 | A | 0.9386 | 1.234 | -0.0126 | 0.0220 |
| 1108.7 | A | 0.5026 | 1.630 | -0.0027 | 0.0124 |
| 1112.4 | A | 0.1815 | 3.210 | -0.0035 | 0.0131 |
| 1117.8 | A | 0.2356 | 0.714 | -0.0004 | 0.0025 |
| 1124.1 | A | 0.2843 | 1.337 | -0.0003 | 0.0058 |
| 1134.3 | A | 0.4595 | 1.335 | -0.0073 | 0.0073 |
| 1152.5 | A | 0.8902 | 0.935 | -0.0039 | 0.0170 |
| 1159.8 | A | 0.4101 | 2.477 | 0.0040 | 0.0186 |
| 1180.1 | A | 0.1902 | 6.958 | -0.0030 | 0.0254 |
| 1183.7 | A | 0.1479 | 2.100 | -0.0004 | 0.0060 |
| 1201.6 | A | 0.0998 | 2.413 | 0.0006 | 0.0039 |
| 1203.7 | A | 0.7546 | 3.381 | 0.0094 | 0.0400 |
| 1215.4 | A | 0.2117 | 5.486 | -0.0014 | 0.0153 |
| 1244.0 | A | 0.1352 | 1.728 | -0.0001 | 0.0033 |
| 1259.6 | A | 0.0942 | 1.837 | -0.0001 | 0.0034 |
| 1280.2 | A | 0.5684 | 0.825 | 0.0016 | 0.0095 |
| 1299.8 | A | 0.3778 | 1.534 | -0.0023 | 0.0050 |
| 1330.9 | A | 0.3158 | 0.847 | 0.0002 | 0.0040 |
| 1367.5 | A | 1.1323 | 3.017 | -0.0011 | 0.0519 |
| 1371.0 | A | 0.1521 | 1.206 | -0.0006 | 0.0027 |
| 1406.1 | A | 0.6337 | 5.361 | 0.0056 | 0.0465 |
| 1431.7 | A | 0.0279 | 3.367 | -0.0010 | 0.0011 |
| 1615.4 | A | 1.2135 | 11.913 | 0.0001 | 0.2044 |
| 1797.9 | A | 0.3953 | 0.977 | 0.0003 | 0.0020 |
| 1806.0 | A | 1.8570 | 1.150 | 0.0059 | 0.0142 |
| 1816.4 | A | 0.2561 | 3.195 | 0.0041 | 0.0066 |
| 1892.4 | A | 0.3517 | 24.653 | 0.0000 | 0.0936 |
| 2089.6 | A | 0.0875 | 7.607 | 0.0020 | 0.0029 |
| 2091.3 | A | 0.0757 | 11.473 | 0.0009 | 0.0047 |
| 2097.1 | A | 0.0694 | 13.054 | 0.0009 | 0.0039 |

Together with the electrons' part, the tensor at zero strain is:

```
-1.019   0.569  -1.307
 1.224   1.269   1.628
 1.313   1.057   1.545
-0.036   0.819   2.354
 0.193  -0.263   0.529
 0.590   0.184  -0.265
```

So r₄₃ is 0.405 from the electrons plus 1.949 from the ions, or 2.354 pm/V. The estimate for d gives an error of 0.001, an error of 0.288 Å² in each atom's Raman slopes 0.341, the tests of the frequencies 0.008 and the error of ε∞ 0.008, which is 0.341 in quadrature. A slow field also strains the crystal, which adds a part that isn't included. The light's frequency is taken as zero.

The error bars are numerical, and rounded up. They leave out the functional's own error, which is usually the larger, and all effects of temperature.
